# Phonons of NaTlO2 in DFT: K7Na7Tl7Ag7Hg8O18

Calculated with VASP (r²SCAN+rVV10) and phonopy.

## The displacements

| Run | Atom | Displacement (Å) | Energy above the undisplaced cell (meV) | Restoring force over displacement (eV/Å²) | Electronic steps |
| --- | --- | --- | --- | --- | --- |
| 1 | O 1 | −0.0067 −0.0154 0.0108 | 2.38 | 7.435 | 11 |
| 2 | Na 39 | −0.0067 −0.0154 0.0108 | 1.53 | 3.260 | 10 |
| 3 | Tl 58 | −0.0067 −0.0154 0.0108 | 3.50 | 13.431 | 11 |
| 4 | O 1 | 0.0067 0.0154 −0.0108 | 2.18 | 7.231 | 11 |
| 5 | Na 39 | 0.0067 0.0154 −0.0108 | 1.52 | 3.632 | 10 |
| 6 | Tl 58 | 0.0067 0.0154 −0.0108 | 3.51 | 13.430 | 11 |

## The run that the report quotes

```
DAV:   5    -0.137744767980E+04    0.10982E-02   -0.32450E-03 10360   0.303E-01    0.590E-02
DAV:   6    -0.137744714218E+04    0.53761E-03   -0.45887E-04 10392   0.104E-01    0.257E-02
DAV:   7    -0.137744693027E+04    0.21191E-03   -0.60348E-05  9472   0.422E-02    0.125E-02
DAV:   8    -0.137744681532E+04    0.11496E-03   -0.13501E-05  6328   0.208E-02    0.451E-03
DAV:   9    -0.137744677414E+04    0.41178E-04   -0.30199E-06  4128   0.971E-03    0.158E-03
DAV:  10    -0.137744676540E+04    0.87386E-05   -0.15213E-06  4080   0.889E-03    0.727E-04
DAV:  11    -0.137744676527E+04    0.12762E-06   -0.87252E-07  4064   0.585E-03
   1 F= -.13774468E+04 E0= -.13774468E+04  d E =-.104042E-68
```

```
  FREE ENERGIE OF THE ION-ELECTRON SYSTEM (eV)
  ---------------------------------------------------
  free  energy   TOTEN  =     -1377.44676527 eV

  energy  without entropy=    -1377.44676527  energy(sigma->0) =    -1377.44676527
 POSITION                                       TOTAL-FORCE (eV/Angst)
 -----------------------------------------------------------------------------------
     -8.38764     -0.96852     -1.24091        -0.011603     -0.020542     -0.006473
     -3.35506     -0.00000      4.18633         0.003448     -0.002203     -0.004510
     -6.71011     -0.00000      4.18633        -0.000928     -0.000898     -0.009775
    -10.06517     -0.00000      4.18633         0.000093      0.002356     -0.006010
    -13.42023     -0.00000      4.18633         0.001244      0.004554     -0.005389
     -3.35506     -5.81113      4.18633         0.002343      0.001055     -0.006613
    -11.74270      2.90556      4.18633        -0.002515      0.008377     -0.000293
    -10.06517     -3.87409     -1.24091         0.001221      0.002309     -0.004846
     -5.03259     -2.90557      4.18633         0.001492      0.002809     -0.009130
     -8.38764     -2.90557      4.18633         0.005729      0.010830     -0.009912
    -11.74270     -2.90557      4.18633        -0.004742      0.008631     -0.006726
    -15.09776     -2.90557      4.18633        -0.001134     -0.000821     -0.005738
     -6.71011     -5.81113      4.18633         0.009480      0.001872     -0.007073
    -10.06517     -5.81113      4.18633        -0.008174     -0.040272      0.041318
    -10.06517      1.93704     -1.24091        -0.005237     -0.004341     -0.002120
     -6.71011      5.81113      4.18633         0.000896     -0.000960     -0.004171
     -5.03259     -0.96852     -1.24091        -0.013662     -0.015463      0.014183
     -5.03259      2.90556      4.18633         0.000296     -0.001725     -0.002281
     -8.38764      2.90556      4.18633        -0.000694     -0.002839     -0.004570
    -13.42023      3.87409      1.24091        -0.001015     -0.000782      0.008042
     -3.35506     -1.93704      1.24091        -0.006293     -0.006223      0.007830
     -6.71012     -1.93704      1.24091        -0.007211     -0.046908      0.058081
    -10.06518     -1.93704      1.24091         0.011850      0.001900      0.003710
    -13.42023     -1.93704      1.24091         0.001724      0.001900      0.005569
     -8.38765     -0.96852      6.66814         0.000626      0.003819      0.003464
    -11.74270      0.96852      1.24091         0.000329     -0.001385      0.006413
     -6.71012      1.93704      6.66814         0.000842      0.000303      0.005296
     -5.03259     -4.84261      1.24091        -0.004162      0.009140      0.005188
     -8.38765     -4.84261      1.24091         0.005211      0.010028      0.000598
    -11.74270     -4.84261      1.24091        -0.000004      0.003738      0.000885
     -6.71012     -3.87409      6.66814         0.002139      0.001900      0.005173
    -11.74270     -0.96852      6.66814        -0.000981      0.004400      0.003973
    -10.06518     -7.74817      1.24091         0.000532     -0.001427      0.000995
     -1.67753      0.96852      1.24091         0.004194     -0.000777      0.007811
     -6.71012      3.87409      1.24091        -0.001839      0.008141      0.012725
    -10.06518      3.87409      1.24091         0.000760     -0.003099      0.006042
     -5.03259      0.96852      1.24091        -0.010640     -0.019768      0.002928
     -8.38765      0.96852      1.24091        -0.015408     -0.014355      0.023843
     -6.71012     -1.93704     -2.71362        -0.000503      0.010083     -0.005363
    -10.06517     -1.93704     -2.71362         0.006031     -0.000215     -0.004122
     -5.03259     -0.96852      2.71362         0.004242      0.008415      0.001732
     -8.38765     -0.96852      2.71362        -0.010034     -0.001385      0.015510
    -11.74270     -0.96852      2.71362         0.003948     -0.006085      0.007123
     -6.71012      0.00000      8.14086        -0.007830     -0.000267      0.002433
    -10.06517      1.93704      2.71362        -0.001759     -0.006711     -0.006113
    -13.42023      1.93704      2.71362         0.001176      0.007347      0.014312
     -3.35506     -3.87409      2.71362        -0.001289     -0.008792     -0.014642
     -6.71012     -3.87409      2.71362         0.001174      0.001539      0.011553
    -10.06517     -3.87409      2.71362         0.005839     -0.003945      0.000153
    -13.42023     -3.87409      2.71362        -0.005427      0.005043     -0.014801
    -10.06517      0.00000      8.14086         0.002664     -0.007408      0.003452
     -8.38764     -6.77965      2.71362        -0.017551     -0.004006      0.030602
     -8.38765      0.96852     -2.71362         0.004975     -0.003474      0.005321
     -8.38764     -2.90556      8.14086         0.003308      0.005490      0.001088
     -8.38764      4.84261      2.71362         0.008242      0.002900     -0.015855
     -3.35506      1.93704      2.71362         0.004442     -0.005702      0.013363
     -6.71012      1.93704      2.71362        -0.003956      0.001732      0.002308
     -6.71680     -0.01544      0.01081         0.100519      0.232426     -0.102824
    -10.06517     -0.00000      0.00000        -0.021749      0.012218     -0.003159
     -5.03259      0.96852      5.42724        -0.000586      0.001431     -0.000583
     -8.38765      0.96852      5.42724         0.001945     -0.001779     -0.000622
    -11.74270      0.96852      5.42724        -0.001059     -0.008778      0.001390
    -10.06517     -5.81113     -0.00000        -0.003582     -0.004726      0.001712
     -5.03259     -2.90557      0.00000         0.036549     -0.017340     -0.020907
     -8.38764     -2.90556      0.00000        -0.036029     -0.044740     -0.012560
    -11.74270     -2.90556      0.00000        -0.005088     -0.003414     -0.000680
     -6.71012     -1.93704      5.42724        -0.003596     -0.004576      0.001628
    -10.06517     -1.93704      5.42724        -0.001009     -0.008887      0.001326
    -13.42023     -1.93704      5.42724         0.001981     -0.001707     -0.000691
     -5.03259     -4.84261      5.42724        -0.004942     -0.003378     -0.000383
     -8.38765     -4.84261      5.42724        -0.035254     -0.043734     -0.011700
     -8.38764      2.90557      0.00000         0.035914     -0.016977     -0.020323
     -0.00000      0.00000      0.00000        -0.000670      0.001467     -0.000429
     -3.35506     -0.00000      0.00000        -0.021941      0.012164     -0.002609
    -11.74270      2.90557     -0.00000         0.001349      0.001263     -0.002469
     -6.71012      3.87409      5.42724         0.001350      0.001231     -0.002610
 -----------------------------------------------------------------------------------
    total drift:                                0.000071     -0.000008      0.000166
```

## Frequencies at the wave vectors that the supercell holds, in THz

(0.263, −0.105, −0.474): 1.89 2.21 3.16 4.59 5.42 6.93 7.60 8.59 9.58 10.88 12.83 13.57

(0.316, 0.474, −0.368): 2.15 3.43 4.13 5.55 6.49 6.70 9.07 9.16 10.09 11.34 12.28 13.28

(−0.421, 0.368, 0.158): 2.38 2.65 4.64 4.76 6.52 6.55 7.53 9.60 10.16 11.30 12.10 13.64

Further known sources of error: the phonons' missing dipole–dipole term.
